# A swap for S777: Na2Cu4TeCl8

Its self-consistent runs, the preliminary ones and those for corrections included. Energies and band edges depend on the cutoff and k-points, and different programs and functionals share no zero
| Program | Functional | Cutoff (eV) | Cell | Å³/atom | k-points | Energy (eV) | Pressure (GPa) | Largest force (eV/Å) |
| --- | --- | --- | --- | --- | --- | --- | --- | --- |
| Our DFT code | r2scan+rvv10 (spin) | 500 | Na2Cu4Te1Cl8 | 21.668 | 20 | −45167.72314 | 0.081 | 0.0140 |
| Our DFT code | r2scan+rvv10 (spin) | 500 | Na2Cu4Te1Cl8 | 21.720 | 73 | −45167.76353 | 0.003 | 0.0068 |
| Our DFT code | r2scan+rvv10 (spin) | 500 | Na2Cu4Te1Cl8 | 21.720 | 157 | −45167.76794 | −0.018 | 0.0267 |
| Our DFT code | r2scan+rvv10 (spin) | 500 | Na8Cu16Te4Cl32 | 21.720 | 10 | −180670.85341 | 0.012 | 0.0131 |
| Our DFT code | r2scan+rvv10 (spin) | 500 | Na8Cu16Te4Cl32 | 21.720 | 10 | −180670.85340 | 0.012 | 0.0131 |
| Our DFT code | r2scan+rvv10 (spin) | 500 | Na8Cu16Te4Cl32 | 21.720 | 10 | −180670.81143 | 0.066 | 0.0142 |
| Our DFT code | r2scan+rvv10 (spin) | 500 | Na8Cu16Te4Cl32 | 21.720 | 10 | −180670.81143 | 0.066 | 0.0143 |
| Our DFT code | r2scan+rvv10 (spin) | 500 | Na8Cu16Te4Cl32 | 21.720 | 10 | −180670.82947 | −0.096 | 0.0159 |
| Our DFT code | r2scan+rvv10 (spin) | 500 | Na8Cu16Te4Cl32 | 21.720 | 10 | −180670.79982 | −0.098 | 0.0311 |
| Our DFT code | r2scan+rvv10 (spin) | 500 | Na2Cu4Te1Cl8 | 21.720 | 251 | −45167.76383 | 0.007 | 0.0137 |
| Our DFT code | r2scan+rvv10 (spin) | 500 | Na2Cu4Te1Cl8 | 21.720 | 157 | −45167.76794 |  |  |
| Our DFT code | r2scan+rvv10 (spin) | 500 | Na2Cu4Te1Cl8 | 21.720 | 37 | −45167.76291 | 0.008 | 0.0135 |
| Our DFT code | r2scan+rvv10 (spin) | 500 | Na8Cu16Te4Cl32 | 21.720 | 63 | −180670.85700 | 0.011 | 0.0132 |
| Our DFT code | r2scan+rvv10 (spin) | 500 | Na8Cu16Te4Cl32 | 21.720 | 63 | −180670.83313 | −0.097 | 0.0163 |
| Our DFT code | r2scan+rvv10 (spin) | 500 | Na8Cu16Te4Cl32 | 21.720 | 63 | −180670.81514 | 0.064 | 0.0142 |
| Our DFT code | r2scan+rvv10 (spin) | 500 | Na8Cu16Te4Cl32 | 21.720 | 10 | −180671.05103 | −0.009 | 0.0060 |
